# Self-consistent phonons for S1: ErAs3O9

Its self-consistent runs, the preliminary ones and those for corrections included. Energies and band edges depend on the cutoff and k-points, and different programs and functionals share no zero. A gap that is reported also takes in k-points off these meshes
| Program | Functional | Cutoff (eV) | Cell | Å³/atom | k-points | Energy (eV) | Band edges on its mesh (eV) | Pressure (GPa) | Largest force (eV/Å) |
| --- | --- | --- | --- | --- | --- | --- | --- | --- | --- |
| Our DFT code | pbesol (4f in the core) | 500 | Er2As6O18 | 11.393 | 10 | −55579.90730 | 7.5097 11.0749 | 2.677 | 0.2770 |
| Our DFT code | pbesol (4f in the core) | 500 | Er2As6O18 | 11.543 | 10 | −55579.94750 | 7.3252 10.7390 | −0.005 | 0.0064 |
| Our DFT code | pbesol (4f in the core) | 500 | Er2As6O18 | 11.543 | 26 | −55579.94751 | 7.3290 10.7390 | −0.005 | 0.0064 |
| Our DFT code | pbesol (4f in the core) | 500 | Er2As6O18 | 11.543 | 16 | −55579.94752 | 7.3219 10.9456 | −0.005 | 0.0067 |
| Our DFT code | pbesol (4f in the core) | 500 | Er4As12O36 | 11.634 | 8 | −111156.94907 | 7.8064 10.5451 | −0.833 | 3.0786 |
| Our DFT code | pbesol (4f in the core) | 500 | Er4As12O36 | 11.634 | 8 | −111157.36473 | 7.4230 10.5895 | −0.214 | 3.3574 |
| Our DFT code | pbesol (4f in the core) | 500 | Er4As12O36 | 11.634 | 8 | −111157.35765 | 7.4551 10.5675 | −1.476 | 2.9298 |
| Our DFT code | pbesol (4f in the core) | 500 | Er4As12O36 | 11.634 | 8 | −111157.18852 | 7.6414 10.5170 | −0.898 | 4.6774 |
| Our DFT code | pbesol (4f in the core) | 500 | Er4As12O36 | 11.634 | 8 | −111157.31222 | 7.4745 10.4691 | −0.900 | 3.2139 |
| Our DFT code | pbesol (4f in the core) | 500 | Er4As12O36 | 11.634 | 8 | −111157.07573 | 7.4176 10.5961 | −0.087 | 4.5822 |
| Our DFT code | pbesol (4f in the core) | 500 | Er4As12O36 | 11.634 | 8 | −111157.04843 | 7.6731 10.5026 | −0.795 | 3.7121 |
| Our DFT code | pbesol (4f in the core) | 500 | Er4As12O36 | 11.634 | 8 | −111157.51966 | 7.5388 10.5868 | −1.010 | 2.8922 |
| Our DFT code | pbesol (4f in the core) | 500 | Er4As12O36 | 11.634 | 8 | −111157.75036 | 7.4797 10.6206 | −0.362 | 3.1815 |
| Our DFT code | pbesol (4f in the core) | 500 | Er4As12O36 | 11.634 | 8 | −111157.57551 | 7.4504 10.6325 | −0.612 | 2.8622 |
| Our DFT code | pbesol (4f in the core) | 500 | Er4As12O36 | 11.634 | 8 | −111156.68941 | 7.5604 10.4636 | 0.761 | 4.3241 |
| Our DFT code | pbesol (4f in the core) | 500 | Er4As12O36 | 11.634 | 8 | −111157.35514 | 7.5000 10.6367 | −0.935 | 2.8898 |
| Our DFT code | pbesol (4f in the core) | 500 | Er4As12O36 | 11.634 | 8 | −111157.06875 | 7.5174 10.5525 | −0.891 | 4.4928 |
| Our DFT code | pbesol (4f in the core) | 500 | Er4As12O36 | 11.634 | 8 | −111157.33275 | 7.5471 10.6806 | −0.027 | 3.6710 |
